# Excerpts of the magnetic runs: Np5Ge4F28 (part 2 of 2)

These runs are our DFT code's, and start from VASP's structure. Unless another functional is named they are based on r²SCAN, with a Hubbard U where the polymorph has one.

The nominal charges in Np5Ge4F28 are Np +4, Ge +2 and F -1.

Our DFT code, high-frequency dielectric tensor by linear response in HSE06, polymorph F2, and the hybrid's share of exact exchange
  2.611   -0.013    0.007
 -0.013    2.699    0.013
  0.007    0.013    2.559
3 / trace = 3 / 7.869 = 0.381

On the structure relaxed in r2SCAN+EpsX+D4, polymorph F2 (37 atoms, P1, 15.572 Å³ an atom). The gaps are between the points of a coarse k-mesh, and so are upper limits
method and order                E (eV)         gap (eV)  net moment (μB)  moments (μB)
r2SCAN+EpsX+D4, lowest order    -112728.02182  5.835     9.0              Np +2.53,+2.61,-2.62,+2.52,+2.50
r2SCAN+EpsX+D4, parallel spins  -112728.01887  5.763     15.0             Np +2.53,+2.61,+2.62,+2.52,+2.50
HSE06+D4, lowest order          -112673.97107  3.206     9.0              Np +2.51,+2.58,-2.60,+2.50,+2.48


Starting structure, polymorph S23, from a relaxation in r²SCAN+rVV10 that didn't meet its tolerances
atoms  volume (Å³ an atom)
37     16.049

Our DFT code, linear response in r²SCAN+U, polymorph S23, in a first state, with U in = Np 4.0 eV, cell repeated 1×1×1
Crystal: 37 atoms, lattice volume = 593.796 Å³
Np (atom 32 and its equivalents): n₀ = 3.5024, χ₀ = -0.1303 eV⁻¹, χ = -0.0916 eV⁻¹, U = 3.241 eV
Np (atom 33 and its equivalents): n₀ = 3.4433, χ₀ = -0.1135 eV⁻¹, χ = -0.0847 eV⁻¹, U = 3.002 eV
Np (atom 34 and its equivalents): n₀ = 3.4533, χ₀ = -0.1166 eV⁻¹, χ = -0.0860 eV⁻¹, U = 3.054 eV
Np (atom 35 and its equivalents): n₀ = 3.5115, χ₀ = -0.1277 eV⁻¹, χ = -0.0904 eV⁻¹, U = 3.225 eV
Np (atom 36 and its equivalents): n₀ = 3.4873, χ₀ = -0.1199 eV⁻¹, χ = -0.0875 eV⁻¹, U = 3.094 eV

Our DFT code, linear response in r²SCAN+U, polymorph S23, in the lowest state of the search below, with U in = Np 3.12 eV, cell repeated 1×1×1
Crystal: 37 atoms, lattice volume = 593.796 Å³
Np (atom 32 and its equivalents): n₀ = 3.5376, χ₀ = -0.1439 eV⁻¹, χ = -0.0972 eV⁻¹, U = 3.338 eV
Np (atom 33 and its equivalents): n₀ = 3.4775, χ₀ = -0.1266 eV⁻¹, χ = -0.0907 eV⁻¹, U = 3.121 eV
Np (atom 34 and its equivalents): n₀ = 3.4876, χ₀ = -0.1297 eV⁻¹, χ = -0.0920 eV⁻¹, U = 3.167 eV
Np (atom 35 and its equivalents): n₀ = 3.5461, χ₀ = -0.1402 eV⁻¹, χ = -0.0957 eV⁻¹, U = 3.314 eV
Np (atom 36 and its equivalents): n₀ = 3.5215, χ₀ = -0.1322 eV⁻¹, χ = -0.0930 eV⁻¹, U = 3.192 eV

U by element, polymorph S23. The U used comes from the state before the last search, as the mean over that element's sites, and the last column is how far it moves when recalculated in that search's lowest state
element  U used (eV)  from             change (eV)
Np       3.12         linear response  0.11

Occupation-matrix control in r²SCAN+U, polymorph S23, Np with 3 electrons: 63 of 63 starts converged, and the lowest 63 end within 1 meV an ion of each other
above lowest (eV an ion)  gap (eV)  moments (μB)
0.0000                    2.23      Np |m| 2.47 to 2.62

The routes to the ground state at that U, polymorph S23. Each is named for its start, which the run is free to leave. The fillings tried have the nominal charge's count of electrons, or one within an electron of it. Where none of them beat the state that the search began with, an element's lowest filling is that state's
route                          E (eV)         gap (eV)  moments (μB)
lowest of all                  -112783.46139  2.231     Np +2.49,+2.62,+2.55,+2.51,+2.47
each element's lowest filling  -112783.46139  2.231     Np +2.49,+2.62,+2.55,+2.51,+2.47
Our code's search              -112783.46139  2.231     Np +2.49,+2.62,+2.55,+2.51,+2.47
U-ramping                      not converged            none

The state that goes on, after relaxation of the cell and atoms in r²SCAN+U+D4, polymorph S23
state      atoms  volume (Å³ an atom)  space group  E (eV)         gap (eV)  moments (μB)
filling 1  37     16.663               P1           -112785.88226  2.123     Np +2.51,+2.63,+2.51,+2.50,+2.50

The primitive cell to which the supercells and wavevectors below refer, and its spins, polymorph S23
a =  -0.1656  -8.3846  -0.1578  (Å; length 8.388)
b =  -8.5312  -0.0482  -0.2857  (Å; length 8.536)
c =  -3.4692  -3.5164  -8.7995  (Å; length 10.091)
element  fractional position   moment (μB)
Np       0.1323 0.3266 0.4344  +2.51
Np       0.5656 0.4980 0.9756  +2.63
Np       0.0390 0.6244 0.0125  +2.51
Np       0.4092 0.0033 0.9914  +2.50
Np       0.9169 0.1450 0.9596  +2.50




Our DFT code, HSE06, polymorph S23, the lowest order, run in supercell 101/011/002
Crystal: 74 atoms, lattice volume = 1233.033 Å³
Magnetization: 0.0000 μB (327.0000 up, 327.0000 down)
Absolute magnetization: 30.8561 μB (∫|ρ↑−ρ↓|, with the PAW one-centre terms)
E sigma→0 (E₀):  -225336.616944 eV

Our DFT code, HSE06, polymorph S23, a rival (uduuududdd in 101/011/002), run in supercell 101/011/002
Crystal: 74 atoms, lattice volume = 1233.033 Å³
Magnetization: 0.0000 μB (327.0000 up, 327.0000 down)
Absolute magnetization: 30.8508 μB (∫|ρ↑−ρ↓|, with the PAW one-centre terms)
E sigma→0 (E₀):  -225336.615996 eV

That rival above the lowest order, polymorph S23. It is the closest among the orders that fit one supercell with the lowest, kept their moments before the hybrid and differ from it in the fitted pairs' alignments. The hybrid's difference is rounded to a hundredth of a meV
functional  meV a primitive cell
r²SCAN+U    0.347
HSE06       0.470
other orders that lie below that rival in r²SCAN+U and weren't run in HSE06: 3, the nearest within 0.095 meV of the lowest

No Monte Carlo for polymorph S23, as the fit doesn't determine the couplings: it misses an order that is left out by over two fifths of the rms energy
range of the orders' energies, a spin, over k_B (K): 7.52

The lowest order after its own relaxation in r²SCAN+U+D4, polymorph S23. A supercell has its own k-mesh, so this energy doesn't compare with the primitive cell's
state         atoms  volume (Å³ an atom)  space group  E (eV)         gap (eV)  moments (μB)
lowest order  74     16.663               P1           -225571.76756  2.153     Np |m| 2.50 to 2.63



Our DFT code, the run with spin–orbit coupling, polymorph S23. Fully relativistic potentials give this energy a zero of its own.
  R²SCAN+U gives a shell that isn't half full too little orbital moment, in an f shell by several times, so its orbital and total
  moments here are unreliable
Magnetization: |M| = 0.0000 μB,  M = (-0.0000, -0.0000, +0.0000) μB
E sigma→0 (E₀):  -225257.923248 eV
--- Hubbard shell moments (per corrected site; Tr N in electrons; μ in μ_B) ---
  shell 0 (Np): Tr N=3.5134  μ_S=(+2.8314, -0.0011, +0.0026)  μ_L=(-1.5259, +0.0005, -0.0285)  μ=(+1.3055, -0.0007, -0.0259)
  shell 1 (Np): Tr N=3.4491  μ_S=(+2.8053, -0.0015, +0.0044)  μ_L=(-1.5176, +0.0283, -0.0605)  μ=(+1.2877, +0.0267, -0.0562)
  shell 2 (Np): Tr N=3.4761  μ_S=(+2.8054, -0.0009, +0.0007)  μ_L=(-1.4597, +0.0240, +0.0186)  μ=(+1.3457, +0.0231, +0.0193)
  shell 3 (Np): Tr N=3.5119  μ_S=(+2.8159, -0.0024, +0.0020)  μ_L=(-1.3786, +0.0250, -0.0111)  μ=(+1.4373, +0.0226, -0.0091)
  shell 4 (Np): Tr N=3.4953  μ_S=(+2.8152, +0.0018, +0.0011)  μ_L=(-1.4249, -0.0234, -0.0121)  μ=(+1.3903, -0.0216, -0.0109)
  (the other shells' lines are left out)

Our DFT code, high-frequency dielectric tensor by linear response in HSE06, polymorph S23, and the hybrid's share of exact exchange
  2.578   -0.016   -0.012
 -0.016    2.539    0.019
 -0.012    0.019    2.539
3 / trace = 3 / 7.656 = 0.392

On the structure relaxed in r2SCAN+EpsX+D4, polymorph S23 (74 atoms, P1, 16.324 Å³ an atom). The gaps are between the points of a coarse k-mesh, and so are upper limits
method and order                E (eV)         gap (eV)  net moment (μB)  moments (μB)
r2SCAN+EpsX+D4, lowest order    -225451.66243  5.539     0.0              Np |m| 2.50 to 2.64
r2SCAN+EpsX+D4, parallel spins  -225451.65727  5.509     30.0             Np |m| 2.50 to 2.64
HSE06+D4, lowest order          -225347.07385  2.914     0.0              Np |m| 2.47 to 2.61


Starting structure, polymorph S26, from a relaxation in r²SCAN+rVV10 that didn't meet its tolerances
atoms  volume (Å³ an atom)
37     15.327

Our DFT code, linear response in r²SCAN+U, polymorph S26, in a first state, with U in = Np 4.0 eV, cell repeated 1×1×1
Crystal: 37 atoms, lattice volume = 567.112 Å³
Np (atom 32 and its equivalents): n₀ = 3.5187, χ₀ = -0.1319 eV⁻¹, χ = -0.0926 eV⁻¹, U = 3.216 eV
Np (atom 33 and its equivalents): n₀ = 3.4401, χ₀ = -0.1158 eV⁻¹, χ = -0.0856 eV⁻¹, U = 3.051 eV
Np (atom 34 and its equivalents): n₀ = 3.4548, χ₀ = -0.1154 eV⁻¹, χ = -0.0855 eV⁻¹, U = 3.027 eV
Np (atom 35 and its equivalents): n₀ = 3.5100, χ₀ = -0.1280 eV⁻¹, χ = -0.0903 eV⁻¹, U = 3.263 eV
Np (atom 36 and its equivalents): n₀ = 3.4979, χ₀ = -0.1217 eV⁻¹, χ = -0.0882 eV⁻¹, U = 3.126 eV

Our DFT code, linear response in r²SCAN+U, polymorph S26, in the lowest state of the search below, with U in = Np 3.14 eV, cell repeated 1×1×1
Crystal: 37 atoms, lattice volume = 567.112 Å³
Np (atom 32 and its equivalents): n₀ = 3.5534, χ₀ = -0.1448 eV⁻¹, χ = -0.0979 eV⁻¹, U = 3.304 eV
Np (atom 33 and its equivalents): n₀ = 3.4737, χ₀ = -0.1290 eV⁻¹, χ = -0.0916 eV⁻¹, U = 3.165 eV
Np (atom 34 and its equivalents): n₀ = 3.4883, χ₀ = -0.1283 eV⁻¹, χ = -0.0915 eV⁻¹, U = 3.140 eV
Np (atom 35 and its equivalents): n₀ = 3.5436, χ₀ = -0.1400 eV⁻¹, χ = -0.0953 eV⁻¹, U = 3.347 eV
Np (atom 36 and its equivalents): n₀ = 3.5312, χ₀ = -0.1336 eV⁻¹, χ = -0.0935 eV⁻¹, U = 3.211 eV

U by element, polymorph S26. The U used comes from the state before the last search, as the mean over that element's sites, and the last column is how far it moves when recalculated in that search's lowest state
element  U used (eV)  from             change (eV)
Np       3.14         linear response  0.09

Occupation-matrix control in r²SCAN+U, polymorph S26, Np with 3 electrons: 63 of 63 starts converged, and the lowest 63 end within 1 meV an ion of each other
above lowest (eV an ion)  gap (eV)  moments (μB)
0.0000                    2.23      Np |m| 2.49 to 2.62

The routes to the ground state at that U, polymorph S26. Each is named for its start, which the run is free to leave. The fillings tried have the nominal charge's count of electrons, or one within an electron of it. Where none of them beat the state that the search began with, an element's lowest filling is that state's
route                          E (eV)         gap (eV)  moments (μB)
lowest of all                  -112783.32513  2.231     Np +2.53,+2.62,+2.61,+2.50,+2.49
each element's lowest filling  -112783.32513  2.23      Np +2.53,+2.62,+2.61,+2.50,+2.49
Our code's search              -112783.32512  2.231     Np +2.53,+2.62,+2.61,+2.50,+2.49
U-ramping                      not converged            none

The state that goes on, after relaxation of the cell and atoms in r²SCAN+U+D4, polymorph S26
state      atoms  volume (Å³ an atom)  space group  E (eV)        gap (eV)  moments (μB)
filling 1  37     15.573               P1           -112785.8965  2.163     Np +2.53,+2.65,+2.62,+2.51,+2.50

The primitive cell to which the supercells and wavevectors below refer, and its spins, polymorph S26
a =   8.3179   0.0567  -0.3213  (Å; length 8.324)
b =  -0.0605   8.4723  -0.3936  (Å; length 8.482)
c =  -4.0772  -3.1301   8.4785  (Å; length 9.915)
element  fractional position   moment (μB)
Np       0.3068 0.0742 0.5134  +2.53
Np       0.4667 0.6021 0.0649  +2.65
Np       0.5195 0.0509 0.9447  +2.62
Np       0.9198 0.4150 0.0010  +2.51
Np       0.0421 0.9039 0.9926  +2.50




Our DFT code, HSE06, polymorph S26, the lowest order, run in supercell 100/020/001
Crystal: 74 atoms, lattice volume = 1152.405 Å³
Magnetization: 0.0000 μB (327.0000 up, 327.0000 down)
Absolute magnetization: 30.9171 μB (∫|ρ↑−ρ↓|, with the PAW one-centre terms)
E sigma→0 (E₀):  -225335.621774 eV

Our DFT code, HSE06, polymorph S26, a rival (uuudu in 100/010/001), run in supercell 100/020/001
Crystal: 74 atoms, lattice volume = 1152.405 Å³
Magnetization: 18.0000 μB (336.0000 up, 318.0000 down)
Absolute magnetization: 30.9091 μB (∫|ρ↑−ρ↓|, with the PAW one-centre terms)
E sigma→0 (E₀):  -225335.621969 eV

That rival above the lowest order, polymorph S26. It is the closest among the orders that fit one supercell with the lowest, kept their moments before the hybrid and differ from it in the fitted pairs' alignments. The hybrid's difference is rounded to a hundredth of a meV
functional  meV a primitive cell
r²SCAN+U    0.304
HSE06       -0.100
other orders that lie below that rival in r²SCAN+U and weren't run in HSE06: 2, the nearest within 0.073 meV of the lowest

No Monte Carlo for polymorph S26, as the fit doesn't determine the couplings: it misses an order that is left out by over two fifths of the rms energy
range of the orders' energies, a spin, over k_B (K): 6.61

The lowest order after its own relaxation in r²SCAN+U+D4, polymorph S26. A supercell has its own k-mesh, so this energy doesn't compare with the primitive cell's
state         atoms  volume (Å³ an atom)  space group  E (eV)         gap (eV)  moments (μB)
lowest order  74     15.573               P1           -225571.79553  2.203     Np |m| 2.50 to 2.65



Our DFT code, the run with spin–orbit coupling, polymorph S26. Fully relativistic potentials give this energy a zero of its own.
  R²SCAN+U gives a shell that isn't half full too little orbital moment, in an f shell by several times, so its orbital and total
  moments here are unreliable
Magnetization: |M| = 0.0000 μB,  M = (+0.0000, -0.0000, -0.0000) μB
E sigma→0 (E₀):  -225257.700910 eV
--- Hubbard shell moments (per corrected site; Tr N in electrons; μ in μ_B) ---
  shell 0 (Np): Tr N=3.5235  μ_S=(+2.8170, -0.0134, -0.0059)  μ_L=(-1.3884, +0.1358, +0.0754)  μ=(+1.4285, +0.1224, +0.0695)
  shell 1 (Np): Tr N=3.4485  μ_S=(-2.8175, +0.0036, +0.0060)  μ_L=(+1.5772, -0.0423, -0.0835)  μ=(-1.2403, -0.0387, -0.0775)
  shell 2 (Np): Tr N=3.4548  μ_S=(+2.8176, +0.0064, -0.0078)  μ_L=(-1.4756, -0.0736, +0.1067)  μ=(+1.3420, -0.0672, +0.0988)
  shell 3 (Np): Tr N=3.5264  μ_S=(+2.8222, +0.0007, -0.0000)  μ_L=(-1.3346, -0.0153, -0.0103)  μ=(+1.4875, -0.0146, -0.0103)
  shell 4 (Np): Tr N=3.5114  μ_S=(-2.8124, +0.0005, -0.0025)  μ_L=(+1.3780, -0.0148, +0.0079)  μ=(-1.4344, -0.0143, +0.0054)
  (the other shells' lines are left out)

Our DFT code, high-frequency dielectric tensor by linear response in HSE06, polymorph S26, and the hybrid's share of exact exchange
  2.741   -0.033   -0.023
 -0.033    2.746   -0.041
 -0.023   -0.040    2.652
3 / trace = 3 / 8.139 = 0.369
Our DFT code warned that the k-mesh looks too coarse for this response.

On the structure relaxed in r2SCAN+EpsX+D4, polymorph S26 (74 atoms, P1, 15.226 Å³ an atom). The gaps are between the points of a coarse k-mesh, and so are upper limits
method and order                E (eV)         gap (eV)  net moment (μB)  moments (μB)
r2SCAN+EpsX+D4, lowest order    -225458.89172  5.257     0.0              Np |m| 2.50 to 2.66
r2SCAN+EpsX+D4, parallel spins  -225458.88805  5.223     30.0             Np |m| 2.50 to 2.66
HSE06+D4, lowest order          -225346.72767  2.904     0.0              Np |m| 2.48 to 2.64


Starting structure, polymorph S3, from a relaxation in r²SCAN+rVV10 that didn't meet its tolerances
atoms  volume (Å³ an atom)
37     15.899

Our DFT code, linear response in r²SCAN+U, polymorph S3, in a first state, with U in = Np 4.0 eV, cell repeated 1×1×1
Crystal: 37 atoms, lattice volume = 588.266 Å³
Np (atom 32 and its equivalents): n₀ = 3.4961, χ₀ = -0.1263 eV⁻¹, χ = -0.0903 eV⁻¹, U = 3.159 eV
Np (atom 33 and its equivalents): n₀ = 3.4385, χ₀ = -0.1115 eV⁻¹, χ = -0.0835 eV⁻¹, U = 3.013 eV
Np (atom 34 and its equivalents): n₀ = 3.4496, χ₀ = -0.1155 eV⁻¹, χ = -0.0855 eV⁻¹, U = 3.042 eV
Np (atom 35 and its equivalents): n₀ = 3.5348, χ₀ = -0.1297 eV⁻¹, χ = -0.0910 eV⁻¹, U = 3.272 eV
Np (atom 36 and its equivalents): n₀ = 3.4896, χ₀ = -0.1238 eV⁻¹, χ = -0.0891 eV⁻¹, U = 3.143 eV

Our DFT code, linear response in r²SCAN+U, polymorph S3, in the lowest state of the search below, with U in = Np 3.13 eV, cell repeated 1×1×1
Crystal: 37 atoms, lattice volume = 588.266 Å³
Np (atom 32 and its equivalents): n₀ = 3.5305, χ₀ = -0.1392 eV⁻¹, χ = -0.0958 eV⁻¹, U = 3.254 eV
Np (atom 33 and its equivalents): n₀ = 3.4719, χ₀ = -0.1243 eV⁻¹, χ = -0.0895 eV⁻¹, U = 3.132 eV
Np (atom 34 and its equivalents): n₀ = 3.4834, χ₀ = -0.1286 eV⁻¹, χ = -0.0915 eV⁻¹, U = 3.156 eV
Np (atom 35 and its equivalents): n₀ = 3.5685, χ₀ = -0.1413 eV⁻¹, χ = -0.0959 eV⁻¹, U = 3.347 eV
Np (atom 36 and its equivalents): n₀ = 3.5237, χ₀ = -0.1364 eV⁻¹, χ = -0.0946 eV⁻¹, U = 3.237 eV

U by element, polymorph S3. The U used comes from the state before the last search, as the mean over that element's sites, and the last column is how far it moves when recalculated in that search's lowest state
element  U used (eV)  from             change (eV)
Np       3.13         linear response  0.1

Occupation-matrix control in r²SCAN+U, polymorph S3, Np with 3 electrons: 63 of 63 starts converged, and the lowest 63 end within 1 meV an ion of each other
above lowest (eV an ion)  gap (eV)  moments (μB)
0.0000                    2.05      Np |m| 2.49 to 2.62

The routes to the ground state at that U, polymorph S3. Each is named for its start, which the run is free to leave. The fillings tried have the nominal charge's count of electrons, or one within an electron of it. Where none of them beat the state that the search began with, an element's lowest filling is that state's
route                          E (eV)         gap (eV)  moments (μB)
lowest of all                  -112783.67648  2.046     Np +2.49,+2.59,+2.62,+2.51,+2.53
each element's lowest filling  -112783.67648  2.045     Np +2.49,+2.59,+2.62,+2.51,+2.53
Our code's search              -112783.67648  2.046     Np +2.49,+2.59,+2.62,+2.51,+2.53
U-ramping                      not converged            none

The state that goes on, after relaxation of the cell and atoms in r²SCAN+U+D4, polymorph S3
state      atoms  volume (Å³ an atom)  space group  E (eV)         gap (eV)  moments (μB)
filling 1  37     16.249               P1           -112786.03425  1.995     Np +2.50,+2.61,+2.63,+2.52,+2.53

The primitive cell to which the supercells and wavevectors below refer, and its spins, polymorph S3
a =   8.3756  -0.0398  -0.0367  (Å; length 8.376)
b =   0.3194   8.4223   0.0197  (Å; length 8.428)
c =   0.1330   1.3861   8.5242  (Å; length 8.637)
element  fractional position   moment (μB)
Np       0.3376 0.5569 0.5302  +2.50
Np       0.4609 0.0717 0.4001  +2.61
Np       0.9650 0.9629 0.5571  +2.63
Np       0.5924 0.0147 0.9089  +2.52
Np       0.0929 0.9816 0.0495  +2.53



Heisenberg fit, E = −Σ J s·s′ over pairs of unit spins within 7.0 Å, polymorph S3: 38 orders, rms energy 0.786 meV, rms miss of an order that is left out 0.746 meV
pair   distance (Å)  pairs a cell  J (meV)         error (meV)
Np–Np  4.35–4.36     2             not determined
Np–Np  4.39–4.39     1             not determined
Np–Np  4.43–4.43     2             not determined
Np–Np  4.45–4.47     3             not determined
Np–Np  4.48–4.50     3             not determined
Np–Np  4.51–4.51     1             not determined
Np–Np  4.59–4.59     1             not determined
Np–Np  5.39–5.39     1             not determined
Np–Np  5.54–5.55     1             not determined
Np–Np  5.91–5.91     1             not determined
Np–Np  5.96–5.96     1             not determined
Np–Np  6.16–6.16     2             not determined
Np–Np  6.32–6.32     1             not determined
Np–Np  6.38–6.39     2             not determined
Np–Np  6.42–6.42     1             not determined
Np–Np  6.46–6.46     2             not determined

Our DFT code, HSE06, polymorph S3, the lowest order, run in supercell 101/011/002
Crystal: 74 atoms, lattice volume = 1202.433 Å³
Magnetization: 0.0000 μB (327.0000 up, 327.0000 down)
Absolute magnetization: 30.8748 μB (∫|ρ↑−ρ↓|, with the PAW one-centre terms)
E sigma→0 (E₀):  -225336.722802 eV

Our DFT code, HSE06, polymorph S3, a rival (uudud in 100/010/001), run in supercell 101/011/002
Crystal: 74 atoms, lattice volume = 1202.433 Å³
Magnetization: 6.0000 μB (330.0000 up, 324.0000 down)
Absolute magnetization: 30.8673 μB (∫|ρ↑−ρ↓|, with the PAW one-centre terms)
E sigma→0 (E₀):  -225336.722821 eV


No Monte Carlo for polymorph S3, as the fit doesn't determine the couplings: it misses an order that is left out by over two fifths of the rms energy
range of the orders' energies, a spin, over k_B (K): 6.92

The lowest order after its own relaxation in r²SCAN+U+D4, polymorph S3. A supercell has its own k-mesh, so this energy doesn't compare with the primitive cell's
state         atoms  volume (Å³ an atom)  space group  E (eV)        gap (eV)  moments (μB)
lowest order  74     16.249               P1           -225572.0716  2.042     Np |m| 2.50 to 2.63



Our DFT code, the run with spin–orbit coupling, polymorph S3. Fully relativistic potentials give this energy a zero of its own.
  R²SCAN+U gives a shell that isn't half full too little orbital moment, in an f shell by several times, so its orbital and total
  moments here are unreliable
Magnetization: |M| = 0.0000 μB,  M = (-0.0000, -0.0000, +0.0000) μB
E sigma→0 (E₀):  -225258.165200 eV
--- Hubbard shell moments (per corrected site; Tr N in electrons; μ in μ_B) ---
  shell 0 (Np): Tr N=3.5043  μ_S=(+2.8129, +0.0028, +0.0001)  μ_L=(-1.4042, -0.0297, +0.0165)  μ=(+1.4087, -0.0269, +0.0166)
  shell 1 (Np): Tr N=3.4457  μ_S=(-2.8136, -0.0044, +0.0012)  μ_L=(+1.5497, +0.0393, -0.0162)  μ=(-1.2640, +0.0349, -0.0150)
  shell 2 (Np): Tr N=3.4599  μ_S=(-2.8149, +0.0060, +0.0037)  μ_L=(+1.5365, -0.0898, -0.0503)  μ=(-1.2784, -0.0837, -0.0466)
  shell 3 (Np): Tr N=3.5384  μ_S=(+2.8219, +0.0028, +0.0040)  μ_L=(-1.3539, -0.0441, -0.0451)  μ=(+1.4680, -0.0413, -0.0411)
  shell 4 (Np): Tr N=3.5004  μ_S=(-2.8138, +0.0029, +0.0009)  μ_L=(+1.4140, -0.0179, -0.0146)  μ=(-1.3998, -0.0150, -0.0138)
  (the other shells' lines are left out)

Our DFT code, high-frequency dielectric tensor by linear response in HSE06, polymorph S3, and the hybrid's share of exact exchange
  2.639    0.012   -0.027
  0.012    2.583    0.004
 -0.027    0.005    2.646
3 / trace = 3 / 7.868 = 0.381

On the structure relaxed in r2SCAN+EpsX+D4, polymorph S3 (74 atoms, P1, 15.88 Å³ an atom). The gaps are between the points of a coarse k-mesh, and so are upper limits
method and order                E (eV)         gap (eV)  net moment (μB)  moments (μB)
r2SCAN+EpsX+D4, lowest order    -225455.40374  5.296     0.0              Np |m| 2.49 to 2.64
r2SCAN+EpsX+D4, parallel spins  -225455.39974  5.258     30.0             Np |m| 2.49 to 2.64
HSE06+D4, lowest order          -225347.37213  2.781     0.0              Np |m| 2.46 to 2.61


Starting structure, polymorph S9, from a relaxation in r²SCAN+rVV10 that didn't meet its tolerances
atoms  volume (Å³ an atom)
37     15.734

Our DFT code, linear response in r²SCAN+U, polymorph S9, in a first state, with U in = Np 4.0 eV, cell repeated 1×1×1
Crystal: 37 atoms, lattice volume = 582.150 Å³
Np (atom 32 and its equivalents): n₀ = 3.4385, χ₀ = -0.1141 eV⁻¹, χ = -0.0847 eV⁻¹, U = 3.047 eV
Np (atom 33 and its equivalents): n₀ = 3.4912, χ₀ = -0.1294 eV⁻¹, χ = -0.0906 eV⁻¹, U = 3.308 eV
Np (atom 34 and its equivalents): n₀ = 3.4783, χ₀ = -0.1229 eV⁻¹, χ = -0.0888 eV⁻¹, U = 3.128 eV
Np (atom 35 and its equivalents): n₀ = 3.5113, χ₀ = -0.1276 eV⁻¹, χ = -0.0905 eV⁻¹, U = 3.210 eV
Np (atom 36 and its equivalents): n₀ = 3.5465, χ₀ = -0.1315 eV⁻¹, χ = -0.0923 eV⁻¹, U = 3.230 eV

Our DFT code, linear response in r²SCAN+U, polymorph S9, in the lowest state of the search below, with U in = Np 3.18 eV, cell repeated 1×1×1
Crystal: 37 atoms, lattice volume = 582.150 Å³
Np (atom 32 and its equivalents): n₀ = 3.4702, χ₀ = -0.1266 eV⁻¹, χ = -0.0904 eV⁻¹, U = 3.162 eV
Np (atom 33 and its equivalents): n₀ = 3.5239, χ₀ = -0.1419 eV⁻¹, χ = -0.0957 eV⁻¹, U = 3.395 eV
Np (atom 34 and its equivalents): n₀ = 3.5109, χ₀ = -0.1351 eV⁻¹, χ = -0.0941 eV⁻¹, U = 3.225 eV
Np (atom 35 and its equivalents): n₀ = 3.5436, χ₀ = -0.1392 eV⁻¹, χ = -0.0954 eV⁻¹, U = 3.293 eV
Np (atom 36 and its equivalents): n₀ = 3.5787, χ₀ = -0.1424 eV⁻¹, χ = -0.0969 eV⁻¹, U = 3.302 eV

U by element, polymorph S9. The U used comes from the state before the last search, as the mean over that element's sites, and the last column is how far it moves when recalculated in that search's lowest state
element  U used (eV)  from             change (eV)
Np       3.18         linear response  0.1

Occupation-matrix control in r²SCAN+U, polymorph S9, Np with 3 electrons: 63 of 63 starts converged, and the lowest 63 end within 1 meV an ion of each other
above lowest (eV an ion)  gap (eV)  moments (μB)
0.0000                    2.41      Np |m| 2.48 to 2.58

The routes to the ground state at that U, polymorph S9. Each is named for its start, which the run is free to leave. The fillings tried have the nominal charge's count of electrons, or one within an electron of it. Where none of them beat the state that the search began with, an element's lowest filling is that state's
route                          E (eV)         gap (eV)  moments (μB)
lowest of all                  -112783.57931  2.41      Np +2.58,+2.50,+2.54,+2.54,+2.48
each element's lowest filling  -112783.57931  2.41      Np +2.58,+2.50,+2.54,+2.54,+2.48
Our code's search              -112783.57931  2.41      Np +2.58,+2.50,+2.54,+2.54,+2.48
U-ramping                      not converged            none

The state that goes on, after relaxation of the cell and atoms in r²SCAN+U+D4, polymorph S9
state      atoms  volume (Å³ an atom)  space group  E (eV)         gap (eV)  moments (μB)
filling 1  37     16.122               P1           -112786.23416  2.539     Np +2.54,+2.50,+2.62,+2.54,+2.49

The primitive cell to which the supercells and wavevectors below refer, and its spins, polymorph S9
a =  -0.5305  -0.3598   8.3492  (Å; length 8.374)
b =   8.4612   0.1725   0.0835  (Å; length 8.463)
c =  -2.1874   8.3796   0.3201  (Å; length 8.666)
element  fractional position   moment (μB)
Np       0.0776 0.6998 0.9716  +2.54
Np       0.7243 0.0847 0.0453  +2.50
Np       0.2319 0.1918 0.9373  +2.62
Np       0.9808 0.2064 0.5031  +2.54
Np       0.9929 0.6616 0.4784  +2.49


The order that is called the lowest from here on, polymorph S9
uuududddud in 101/010/002


Our DFT code, HSE06, polymorph S9, the lowest order, run in supercell 101/010/002
Crystal: 74 atoms, lattice volume = 1193.002 Å³
Magnetization: 0.0000 μB (327.0000 up, 327.0000 down)
Absolute magnetization: 30.9423 μB (∫|ρ↑−ρ↓|, with the PAW one-centre terms)
E sigma→0 (E₀):  -225336.904179 eV

Our DFT code, HSE06, polymorph S9, a rival (uduuu in 100/010/001), run in supercell 101/010/002
Crystal: 74 atoms, lattice volume = 1193.002 Å³
Magnetization: 18.0000 μB (336.0000 up, 318.0000 down)
Absolute magnetization: 30.9318 μB (∫|ρ↑−ρ↓|, with the PAW one-centre terms)
E sigma→0 (E₀):  -225336.901947 eV

That rival above the lowest order, polymorph S9. It is the closest among the orders that fit one supercell with the lowest, kept their moments before the hybrid and differ from it in the fitted pairs' alignments. The hybrid's difference is rounded to a hundredth of a meV
functional  meV a primitive cell
r²SCAN+U    0.883
HSE06       1.120
other orders that lie below that rival in r²SCAN+U and weren't run in HSE06: 3, the nearest within 0.434 meV of the lowest

No Monte Carlo for polymorph S9, as the fit doesn't determine the couplings: it misses an order that is left out by over two fifths of the rms energy
range of the orders' energies, a spin, over k_B (K): 9.55

The lowest order after its own relaxation in r²SCAN+U+D4, polymorph S9. A supercell has its own k-mesh, so this energy doesn't compare with the primitive cell's
state         atoms  volume (Å³ an atom)  space group  E (eV)         gap (eV)  moments (μB)
lowest order  74     16.122               P1           -225572.47031  2.549     Np |m| 2.49 to 2.62



Our DFT code, the run with spin–orbit coupling, polymorph S9. Fully relativistic potentials give this energy a zero of its own.
  R²SCAN+U gives a shell that isn't half full too little orbital moment, in an f shell by several times, so its orbital and total
  moments here are unreliable
Magnetization: |M| = 0.0000 μB,  M = (+0.0000, -0.0000, -0.0000) μB
E sigma→0 (E₀):  -225258.494078 eV
--- Hubbard shell moments (per corrected site; Tr N in electrons; μ in μ_B) ---
  shell 0 (Np): Tr N=3.4784  μ_S=(+2.8209, -0.0045, +0.0000)  μ_L=(-1.5076, +0.0557, -0.0165)  μ=(+1.3133, +0.0511, -0.0165)
  shell 1 (Np): Tr N=3.4805  μ_S=(+2.8154, +0.0052, -0.0067)  μ_L=(-1.4531, -0.0754, +0.1026)  μ=(+1.3623, -0.0702, +0.0959)
  shell 2 (Np): Tr N=3.4669  μ_S=(+2.8161, -0.0059, -0.0053)  μ_L=(-1.4520, +0.0780, +0.0731)  μ=(+1.3641, +0.0721, +0.0677)
  shell 3 (Np): Tr N=3.5178  μ_S=(-2.8120, -0.0016, +0.0031)  μ_L=(+1.4230, +0.0144, -0.0437)  μ=(-1.3890, +0.0128, -0.0405)
  shell 4 (Np): Tr N=3.5110  μ_S=(+2.8203, +0.0042, +0.0015)  μ_L=(-1.3696, -0.0515, -0.0206)  μ=(+1.4507, -0.0472, -0.0191)
  (the other shells' lines are left out)

Our DFT code, high-frequency dielectric tensor by linear response in HSE06, polymorph S9, and the hybrid's share of exact exchange
  2.579    0.007   -0.023
  0.007    2.555    0.020
 -0.023    0.020    2.656
3 / trace = 3 / 7.790 = 0.385

On the structure relaxed in r2SCAN+EpsX+D4, polymorph S9 (74 atoms, P1, 15.814 Å³ an atom). The gaps are between the points of a coarse k-mesh, and so are upper limits
method and order                E (eV)         gap (eV)  net moment (μB)  moments (μB)
r2SCAN+EpsX+D4, lowest order    -225454.7937   5.969     0.0              Np |m| 2.48 to 2.63
r2SCAN+EpsX+D4, parallel spins  -225454.79065  5.949     30.0             Np |m| 2.48 to 2.63
HSE06+D4, lowest order          -225347.80279  3.345     0.0              Np |m| 2.46 to 2.61

The lowest order's own cell after that relaxation, and its moments over 0.3 μB, polymorph S9
a =   8.3855   0.2024   0.0942  (Å; length 8.388)
b =  -1.6208   8.6826  -7.9758  (Å; length 11.901)
c =  -2.6531   7.9837   8.6280  (Å; length 12.051)
element  fractional position   moment (μB)
Np       0.6999 0.4479 0.5254  +2.53
Np       0.0850 0.6604 0.3846  +2.50
Np       0.1916 0.3531 0.5851  +2.63
Np       0.2029 0.7609 0.7412  -2.54
Np       0.6598 0.2450 0.2348  +2.48
Np       0.6999 0.9479 0.0254  -2.53
Np       0.0850 0.1604 0.8846  -2.50
Np       0.1916 0.8531 0.0851  -2.63
Np       0.2029 0.2609 0.2412  +2.54
Np       0.6598 0.7450 0.7348  -2.48
